# Powder patterns and thermal motion: La2CeZn3Pb3Br21, polymorph S445

DFT here is VASP in r²SCAN+rVV10.

The nominal charges in La2CeZn3Pb3Br21 are La +3, Ce +3, Zn +2, Pb +2 and Br -1.

Conventional cell of polymorph S445 at 300 K, from DFT's static cell and the learned potential's expansion by zero-point and thermal motion together
| Space group | a (Å) | b | c | α (°) | β | γ |
| --- | --- | --- | --- | --- | --- | --- |
| P1 | 10.330 | 13.008 | 15.821 | 113.5 | 103.2 | 94.2 |

Its highest X-ray peaks from 2θ = 3.1° to 70°, simulated for a wavelength of 1.5406 Å and lines 0.12° wide, each given by the reflection that adds the most at its top, and how far the learned potential's own cell would shift that
| h k l | d (Å) | 2θ (°) | Peak's height (highest = 100) | Shift in 2θ (°) |
| --- | --- | --- | --- | --- |
| 0 1 0 | 11.728 | 7.53 | 63 | 0.04 |
| 0 2 −3 | 4.763 | 18.62 | 100 | 0.10 |
| 0 0 3 | 4.642 | 19.10 | 73 | 0.10 |
| 1 4 −2 | 3.017 | 29.58 | 68 | 0.19 |
| −2 2 4 | 2.591 | 34.59 | 92 | 0.17 |
| 4 −1 1 | 2.393 | 37.55 | 67 | 0.25 |

Mean square displacements in S445 at 300 K, in the learned potential (Å²)
| Zn | Br | La | Ce | Pb |
| --- | --- | --- | --- | --- |
| 0.0241 | 0.0241 | 0.0181 | 0.0158 | 0.0256 |

Limits and warnings
Texture, absorption, anomalous scattering and diffuse scattering are left out.
The neutron pattern is the nuclei's alone, with no magnetic lines.
With the force constants interpolated between the supercell's own wave vectors, S445 has imaginary modes down to 0.10i THz, which are left out of any sum that meets them. At q = (0, 0, 1/5) in the conventional cell's reciprocal axes, interpolation gives 0.10i THz, and a supercell that holds that wave vector gives 0.17 THz. So that mode is an artefact of the interpolation.
In S445 47% of the rms force at 600 K isn't harmonic, so its values at that temperature and above are rough.
No separate long-range electric term is added to the phonons, so the splitting of longitudinal from transverse optical modes is missing at Γ and rough near it.
